# A search for the easiest sulfiding for S1: TiBe2Se3O10

Its self-consistent runs, the preliminary ones and those for corrections included. Energies and band edges depend on the cutoff and k-points, and different programs and functionals share no zero
| Program | Functional | Cutoff (eV) | Cell | Å³/atom | k-points | Energy (eV) | Pressure (GPa) | Largest force (eV/Å) |
| --- | --- | --- | --- | --- | --- | --- | --- | --- |
| VASP | r2scan+rvv10 (spin) | 500 | Be2O2 | 6.847 | 24 | −32.26271 |  | 0.0221 |
| VASP | r2scan+rvv10 | 600 | Be2O2 | 6.851 | 21 | −32.26701 | −0.002 | 0.0005 |
| VASP | r2scan+rvv10 | 600 | Be2O2 | 6.851 | 64 | −32.26726 | −0.002 | 0.0002 |
| VASP | r2scan+rvv10 (spin) | 500 | Be8Se8O24 | 12.092 | 8 | −353.24412 |  | 0.1987 |
| VASP | r2scan+rvv10 | 600 | Be8Se8O24 | 11.715 | 5 | −353.33389 | −0.006 | 0.0096 |
| VASP | r2scan+rvv10 | 600 | Be8Se8O24 | 11.715 | 16 | −353.33466 | −0.020 | 0.0093 |
| VASP | r2scan+rvv10 (spin) | 500 | Ti2Se4O12 | 14.194 | 9 | −185.84056 |  | 0.1159 |
| VASP | r2scan+rvv10 | 600 | Ti2Se4O12 | 13.740 | 7 | −185.91807 | 0.040 | 0.0186 |
| VASP | r2scan+rvv10 | 600 | Ti2Se4O12 | 13.740 | 32 | −185.92075 | 0.084 | 0.0210 |
| VASP | r2scan+rvv10 | 600 | S1H2 | 650.000 | 1 | −14.82476 | −0.001 | 0.0001 |
| VASP | r2scan+rvv10 | 600 | S1H2 | 650.000 | 1 | −14.82476 | −0.001 | 0.0002 |
| VASP | r2scan+rvv10 | 600 | O1H2 | 650.000 | 1 | −15.06426 | −0.002 | 0.0012 |
| VASP | r2scan+rvv10 | 600 | O1H2 | 650.000 | 1 | −15.06427 | −0.002 | 0.0012 |
| VASP | r2scan+rvv10 (spin) | 500 | Ti4O8 | 10.222 | 16 | −146.40333 |  | 0.0331 |
| VASP | r2scan+rvv10 | 600 | Ti4O8 | 10.145 | 12 | −146.45188 | 0.024 | 0.0081 |
| VASP | r2scan+rvv10 | 600 | Ti4O8 | 10.145 | 39 | −146.45347 | 0.034 | 0.0083 |
| VASP | r2scan+rvv10 (spin) | 500 | Be1S1O4 | 11.701 | 14 | −47.24676 |  | 0.1319 |
| VASP | r2scan+rvv10 | 600 | Be1S1O4 | 11.240 | 14 | −47.28747 | 0.050 | 0.0064 |
| VASP | r2scan+rvv10 | 600 | Be1S1O4 | 11.240 | 48 | −47.28750 | −0.048 | 0.0062 |
